# Local structure and the atoms' vibrations: TlAgAs3AuO9, polymorph S49

The nominal charges in TlAgAs3AuO9 are Tl +1, Ag +1, As +5, Au +1 and O -2.

Local structure and the atoms' vibrations of polymorph S49: near contacts, from the learned potential's harmonic phonons
| Pair | Contacts in the primitive cell | Mean length (Å) | Static variance (Å²) | Thermal σ² at 20 K (Å²) | At 300 K | Range of lengths (Å) | Range of σ² at 300 K |
| --- | --- | --- | --- | --- | --- | --- | --- |
| As–O | 72 | 1.825 | 0.0005 | 0.0021 | 0.0026 | 1.795 to 1.884 | 0.0023 to 0.0032 |
| Ag–O | 18 | 2.551 | 0.0330 | 0.0044 | 0.0174 | 2.326 to 2.785 | 0.0082 to 0.0310 |
| Au–O | 8 | 2.009 | 0.0000 | 0.0018 | 0.0024 | 2.004 to 2.013 | 0.0023 to 0.0024 |
| Tl–O from 2.38 Å | 10 | 2.406 | 0.0005 | 0.0029 | 0.0084 | 2.377 to 2.434 | 0.0067 to 0.0103 |
| Tl–O from 2.65 Å | 2 | 2.649 | 0.0000 | 0.0040 | 0.0182 | 2.649 to 2.649 | 0.0182 to 0.0182 |
| Tl–Ag | 4 | 2.942 | 0.0031 | 0.0027 | 0.0149 | 2.887 to 2.998 | 0.0110 to 0.0188 |

The atoms' vibrations in S49, where β is the reduced partition function ratio for a nominal isotope one unit heavier than the element's mean mass
| Element | Kinetic energy at 300 K (meV) | Mean force constant (N/m) | 1000 ln β per mass unit at 300 K | At 600 K |
| --- | --- | --- | --- | --- |
| O | 59.53 | 304 | 47.21 | 13.10 |
| As | 48.30 | 623 | 4.85 | 1.30 |
| Ag | 39.31 | 46 | 0.19 | 0.05 |
| Au | 40.14 | 225 | 0.27 | 0.07 |
| Tl | 39.21 | 72 | 0.08 | 0.02 |

Limits and warnings
The motion is harmonic, so the peaks are symmetric. These values have no error bar of their own.
With the force constants interpolated between the supercell's own wave vectors, S49 has imaginary modes down to 0.33i THz, which are left out of any sum that meets them. At q = (0, 0, 1/5) in the conventional cell's reciprocal axes, interpolation gives 0.33i THz, and a supercell that holds that wave vector gives 0.14 THz. So that mode is an artefact of the interpolation. False softness tends to overstate the atoms' thermal motion, and makes other values that hang on the lowest modes less sure.
For Ag in S49 43% of the rms force isn't harmonic at 300 K, so that element's motion is rough from there.
No separate long-range electric term is added to the phonons, so the splitting of longitudinal from transverse optical modes is missing at Γ and rough near it.

Wall time and hardware
The phonons, the pair distributions and the neutron spectra together, in the learned potential, for S49 (60 atoms in the cell): 124 s on one H100 and 20 CPU cores, both shared with up to five other calculations.
